# A search under pressure: Na2Li3In2Cu3Ag2Sn4S2O12

DFT here is VASP in r²SCAN+rVV10.

S2 at 5 GPa, as DFT relaxed it:
P1; a 5.287, b 8.742, c 9.243, α 110.7, β 90.3, γ 92.1
Na 0.346 0.571 0.865
Na 0.809 0.878 0.127
Li 0.849 0.075 0.532
Li 0.847 0.404 0.677
Li 0.314 0.041 0.040
In 0.461 0.811 0.467
In 0.351 0.456 0.158
Cu 0.702 0.608 0.555
Cu 0.512 0.837 0.758
Cu 0.027 0.851 0.683
Ag 0.212 0.585 0.565
Ag 0.934 0.719 0.363
Sn 0.335 0.205 0.751
Sn 0.830 0.219 0.927
Sn 0.841 0.239 0.266
Sn 0.344 0.210 0.418
S 0.290 0.739 0.185
S 0.835 0.705 0.816
O 0.994 0.081 0.720
O 0.486 0.071 0.539
O 0.495 0.074 0.873
O 0.162 0.360 0.947
O 0.200 0.345 0.631
O 0.649 0.351 0.821
O 0.519 0.094 0.219
O 0.979 0.101 0.056
O 0.008 0.085 0.357
O 0.183 0.373 0.321
O 0.716 0.380 0.143
O 0.675 0.363 0.472
Na has 6 S/O at 2.39–3.08 Å; Li has 3 or 4 S/O at 1.85–2.49 Å; In has 2 or 4 S/O at 2.05–2.61 Å; Cu has 2 S/O at 1.94–2.35 Å; Ag has 1 or 3 S/O at 2.36–2.99 Å; Sn has 6 O at 2.00–2.13 Å; Cu–Cu contacts of 2.46 Å; Cu–Ag contacts of 2.43–2.60 Å; In–Cu contacts of 2.57 Å.

VASP's OSZICAR for S2 at 5 GPa, and the stress from its OUTCAR, to which the script adds a correction for the finite basis (the Pulay stress):
       N       E                     dE             d eps       ncg     rms          rms(c)
DAV:   1    -0.357349689067E+03   -0.35735E+03   -0.73721E+00 14664   0.565E+01    0.957E+00
DAV:   2    -0.356861354150E+03    0.48833E+00   -0.51384E+00 13512   0.469E+01    0.598E+00
DAV:   3    -0.356671798601E+03    0.18956E+00   -0.14670E+00 13984   0.169E+01    0.242E+00
DAV:   4    -0.356662132254E+03    0.96663E-02   -0.40330E-01 14272   0.853E+00    0.188E+00
DAV:   5    -0.356672861133E+03   -0.10729E-01   -0.17593E-01 14792   0.387E+00    0.133E+00
DAV:   6    -0.356674612174E+03   -0.17510E-02   -0.59114E-02 13816   0.249E+00    0.852E-01
DAV:   7    -0.356675918134E+03   -0.13060E-02   -0.21598E-02 14384   0.172E+00    0.318E-01
DAV:   8    -0.356676174717E+03   -0.25658E-03   -0.84169E-03 13216   0.959E-01    0.251E-01
DAV:   9    -0.356676248068E+03   -0.73351E-04   -0.36943E-03 11000   0.549E-01    0.150E-01
DAV:  10    -0.356676440890E+03   -0.19282E-03   -0.26262E-03 12584   0.325E-01    0.480E-02
DAV:  11    -0.356676444285E+03   -0.33951E-05   -0.26487E-04 11480   0.152E-01    0.399E-02
DAV:  12    -0.356676453980E+03   -0.96954E-05   -0.69883E-05  8072   0.108E-01    0.272E-02
DAV:  13    -0.356676446374E+03    0.76056E-05   -0.12525E-05  6688   0.731E-02
   1 F= -.35667645E+03 E0= -.35667645E+03  d E =-.338404E-17
  in kB      45.64977    45.87595    46.31268     0.16228     0.29935    -0.42076
  external pressure =       45.95 kB  Pullay stress =        0.00 kB

S39 at 5 GPa, as DFT relaxed it:
P1; a 5.284, b 8.700, c 9.231, α 110.3, β 90.4, γ 92.3
Na 0.352 0.564 0.859
Na 0.809 0.882 0.121
Li 0.848 0.070 0.532
Li 0.856 0.405 0.676
Li 0.312 0.047 0.047
In 0.452 0.806 0.460
In 0.352 0.456 0.157
Cu 0.704 0.605 0.549
Cu 0.024 0.839 0.659
Cu 0.204 0.581 0.543
Ag 0.478 0.823 0.762
Ag 0.927 0.716 0.353
Sn 0.334 0.206 0.752
Sn 0.831 0.223 0.928
Sn 0.843 0.244 0.269
Sn 0.345 0.213 0.423
S 0.292 0.740 0.178
S 0.875 0.699 0.810
O 0.994 0.079 0.722
O 0.483 0.069 0.541
O 0.491 0.090 0.888
O 0.161 0.364 0.946
O 0.206 0.351 0.631
O 0.651 0.352 0.818
O 0.518 0.101 0.223
O 0.981 0.109 0.061
O 0.009 0.089 0.359
O 0.184 0.387 0.333
O 0.722 0.388 0.146
O 0.677 0.364 0.475
Na has 6 S/O at 2.35–3.07 Å; Li has 3 or 4 S/O at 1.84–2.42 Å; In has 2 or 4 S/O at 2.06–2.59 Å; Cu has 2 or 3 S/O at 1.97–2.93 Å; Ag has 1 or 2 S/O at 2.21–2.57 Å; Sn has 6 O at 2.01–2.16 Å; Cu–Cu contacts of 2.36–2.51 Å; Cu–Ag contacts of 2.55–2.60 Å; In–Cu contacts of 2.58 Å.

VASP's OSZICAR for S39 at 5 GPa, and the stress from its OUTCAR, to which the script adds a correction for the finite basis (the Pulay stress):
       N       E                     dE             d eps       ncg     rms          rms(c)
DAV:   1    -0.357417260437E+03   -0.35742E+03   -0.87346E+00 14760   0.591E+01    0.115E+01
DAV:   2    -0.356738490008E+03    0.67877E+00   -0.78216E+00 13192   0.550E+01    0.777E+00
DAV:   3    -0.356400644265E+03    0.33785E+00   -0.21170E+00 13712   0.190E+01    0.241E+00
DAV:   4    -0.356383562566E+03    0.17082E-01   -0.49306E-01 14088   0.899E+00    0.218E+00
DAV:   5    -0.356395860948E+03   -0.12298E-01   -0.22518E-01 14632   0.411E+00    0.134E+00
DAV:   6    -0.356398210765E+03   -0.23498E-02   -0.65091E-02 13984   0.243E+00    0.101E+00
DAV:   7    -0.356398808519E+03   -0.59775E-03   -0.21440E-02 13512   0.183E+00    0.331E-01
DAV:   8    -0.356399146367E+03   -0.33785E-03   -0.99742E-03 13480   0.107E+00    0.254E-01
DAV:   9    -0.356399246100E+03   -0.99733E-04   -0.48752E-03 10912   0.635E-01    0.166E-01
DAV:  10    -0.356399534764E+03   -0.28866E-03   -0.34375E-03 11736   0.295E-01    0.122E-01
DAV:  11    -0.356399507250E+03    0.27514E-04   -0.30889E-04 11736   0.159E-01    0.658E-02
DAV:  12    -0.356399526288E+03   -0.19038E-04   -0.10994E-04 10296   0.127E-01    0.470E-02
DAV:  13    -0.356399516191E+03    0.10096E-04   -0.21224E-05  7320   0.698E-02    0.182E-02
DAV:  14    -0.356399512790E+03    0.34014E-05   -0.66873E-06  6328   0.557E-02
   1 F= -.35639951E+03 E0= -.35639951E+03  d E =-.752364E-17
  in kB      44.64299    44.74675    44.80489    -0.01790     0.06353     0.04171
  external pressure =       44.73 kB  Pullay stress =        0.00 kB

S16 at 5 GPa, as DFT relaxed it:
P1; a 5.299, b 8.902, c 9.204, α 68.3, β 89.8, γ 82.7
Na 0.927 0.550 0.104
Na 0.245 0.899 0.849
Li 0.396 0.470 0.282
Li 0.160 0.190 0.396
Li 0.712 0.059 0.940
In 0.562 0.838 0.510
In 0.606 0.488 0.803
Cu 0.339 0.630 0.447
Cu 0.543 0.844 0.225
Cu 0.989 0.861 0.317
Ag 0.838 0.594 0.411
Ag 0.099 0.733 0.635
Sn 0.656 0.217 0.222
Sn 0.163 0.219 0.053
Sn 0.167 0.257 0.709
Sn 0.671 0.225 0.560
S 0.734 0.748 0.802
S 0.220 0.740 0.168
O 0.012 0.091 0.262
O 0.527 0.093 0.442
O 0.519 0.082 0.109
O 0.806 0.361 0.019
O 0.757 0.367 0.333
O 0.300 0.349 0.170
O 0.508 0.111 0.759
O 0.044 0.109 0.917
O 0.030 0.114 0.606
O 0.806 0.388 0.654
O 0.268 0.388 0.840
O 0.327 0.389 0.505
Na has 5 S/O at 2.26–2.87 Å; Li has 3 or 4 S/O at 1.86–2.31 Å; In has 2 or 4 S/O at 2.07–2.63 Å; Cu has 2 S/O at 1.94–2.44 Å; Ag has 1 or 3 S/O at 2.32–3.05 Å; Sn has 6 O at 1.99–2.14 Å; Cu–Ag contacts of 2.45–2.58 Å; In–Cu contacts of 2.55–2.60 Å.

VASP's OSZICAR for S16 at 5 GPa, and the stress from its OUTCAR, to which the script adds a correction for the finite basis (the Pulay stress):
       N       E                     dE             d eps       ncg     rms          rms(c)
DAV:   1    -0.359501052590E+03   -0.35950E+03   -0.20759E+01 14064   0.742E+01    0.240E+01
DAV:   2    -0.357297684655E+03    0.22034E+01   -0.20592E+01 12800   0.768E+01    0.137E+01
DAV:   3    -0.356638467865E+03    0.65922E+00   -0.69104E+00 13440   0.298E+01    0.390E+00
DAV:   4    -0.356485339882E+03    0.15313E+00   -0.11264E+00 13432   0.144E+01    0.438E+00
DAV:   5    -0.356506967450E+03   -0.21628E-01   -0.39647E-01 14848   0.433E+00    0.358E+00
DAV:   6    -0.356499805927E+03    0.71615E-02   -0.74897E-02 13992   0.339E+00    0.279E+00
DAV:   7    -0.356499618191E+03    0.18774E-03   -0.10150E-01 13840   0.461E+00    0.925E-01
DAV:   8    -0.356492798868E+03    0.68193E-02   -0.47760E-02 13912   0.294E+00    0.310E-01
DAV:   9    -0.356494690166E+03   -0.18913E-02   -0.22532E-02 15080   0.101E+00    0.302E-01
DAV:  10    -0.356495011891E+03   -0.32173E-03   -0.42895E-03 13680   0.378E-01    0.298E-01
DAV:  11    -0.356495236140E+03   -0.22425E-03   -0.77161E-04 11568   0.154E-01    0.350E-01
DAV:  12    -0.356495286170E+03   -0.50031E-04   -0.32079E-04 11136   0.174E-01    0.272E-01
DAV:  13    -0.356494901585E+03    0.38459E-03   -0.17071E-03 11768   0.591E-01    0.258E-01
DAV:  14    -0.356494935193E+03   -0.33609E-04   -0.68056E-04 12112   0.147E-01    0.246E-01
DAV:  15    -0.356494953455E+03   -0.18261E-04   -0.80984E-05  8728   0.756E-02    0.260E-01
DAV:  16    -0.356494982598E+03   -0.29143E-04   -0.13084E-05  6496   0.648E-02    0.273E-01
DAV:  17    -0.356494912073E+03    0.70525E-04   -0.39024E-05  7072   0.139E-01    0.241E-01
DAV:  18    -0.356494812974E+03    0.99099E-04   -0.18055E-04  9088   0.211E-01    0.187E-01
DAV:  19    -0.356494801860E+03    0.11114E-04   -0.17980E-04  8424   0.221E-01    0.199E-01
DAV:  20    -0.356494813958E+03   -0.12098E-04   -0.85936E-05  6864   0.633E-02    0.204E-01
DAV:  21    -0.356494832726E+03   -0.18768E-04   -0.20276E-05  6592   0.809E-02    0.221E-01
DAV:  22    -0.356494798693E+03    0.34033E-04   -0.47473E-05  6488   0.157E-01    0.187E-01
DAV:  23    -0.356494837887E+03   -0.39194E-04   -0.40747E-04  9376   0.353E-01    0.191E-01
DAV:  24    -0.356494894913E+03   -0.57025E-04   -0.16018E-04  7928   0.132E-01    0.225E-01
DAV:  25    -0.356494833098E+03    0.61815E-04   -0.68986E-05  6696   0.108E-01    0.170E-01
DAV:  26    -0.356494806919E+03    0.26178E-04   -0.19735E-05  6592   0.780E-02    0.138E-01
DAV:  27    -0.356494771215E+03    0.35704E-04   -0.54827E-05  7064   0.116E-01    0.124E-01
DAV:  28    -0.356494763620E+03    0.75958E-05   -0.15998E-05  6232   0.446E-02
   1 F= -.35649476E+03 E0= -.35649476E+03  d E =-.343926E-44
  in kB      48.50824    48.46936    48.55242     0.07523     0.03668    -0.10181
  external pressure =       48.51 kB  Pullay stress =        0.00 kB

Cu at 5 GPa, as DFT relaxed it:
Fm-3m; a 3.525, b 3.525, c 3.525, α 90.0, β 90.0, γ 90.0
Cu 4b 0.500 0.000 0.000
Cu has 12 neighbours at 2.49 Å.

VASP's OSZICAR for Cu at 5 GPa, and the stress from its OUTCAR, to which the script adds a correction for the finite basis (the Pulay stress):
       N       E                     dE             d eps       ncg     rms          rms(c)
DAV:   1    -0.106141651723E+02   -0.10614E+02   -0.62075E-01  5992   0.831E+00    0.309E+00
DAV:   2    -0.105626489793E+02    0.51516E-01   -0.90332E-01  7272   0.104E+01    0.150E+00
DAV:   3    -0.105411959261E+02    0.21453E-01   -0.14417E-01  7220   0.390E+00    0.904E-02
DAV:   4    -0.105416373183E+02   -0.44139E-03   -0.14188E-03  7220   0.237E-01    0.389E-02
DAV:   5    -0.105416483035E+02   -0.10985E-04   -0.19045E-05  6520   0.540E-02    0.213E-02
DAV:   6    -0.105416424464E+02    0.58571E-05   -0.31759E-05  7180   0.484E-02    0.132E-03
DAV:   7    -0.105416426891E+02   -0.24274E-06   -0.40893E-07  6660   0.532E-03
   1 F= -.10541643E+02 E0= -.10540888E+02  d E =-.151018E-02
  in kB      37.86066    37.86066    37.86066     0.00000    -0.00000     0.00000
  external pressure =       37.86 kB  Pullay stress =        0.00 kB

Ag at 5 GPa, as DFT relaxed it:
Fm-3m; a 4.024, b 4.024, c 4.024, α 90.0, β 90.0, γ 90.0
Ag 4b 0.500 0.000 0.000
Ag has 12 neighbours at 2.85 Å.

VASP's OSZICAR for Ag at 5 GPa, and the stress from its OUTCAR, to which the script adds a correction for the finite basis (the Pulay stress):
       N       E                     dE             d eps       ncg     rms          rms(c)
DAV:   1    -0.187677420589E+02   -0.18768E+02   -0.31141E-01  8328   0.794E+00    0.945E-01
DAV:   2    -0.187543798783E+02    0.13362E-01   -0.16864E-02  7992   0.276E+00    0.452E-01
DAV:   3    -0.187540712246E+02    0.30865E-03   -0.11046E-03  6728   0.320E-01    0.221E-01
DAV:   4    -0.187536038877E+02    0.46734E-03   -0.42440E-04  7176   0.273E-01    0.174E-02
DAV:   5    -0.187536147987E+02   -0.10911E-04   -0.11059E-05  6992   0.252E-02    0.823E-03
DAV:   6    -0.187536159224E+02   -0.11236E-05   -0.64624E-07  6712   0.746E-03    0.198E-03
DAV:   7    -0.187536157594E+02    0.16295E-06   -0.14884E-07  5216   0.366E-03
   1 F= -.18753616E+02 E0= -.18753092E+02  d E =-.104737E-02
  in kB      40.14858    40.14858    40.14858     0.00000     0.00000    -0.00000
  external pressure =       40.15 kB  Pullay stress =        0.00 kB

Cu2S at 5 GPa, as DFT relaxed it:
P43212; a 4.006, b 4.006, c 10.270, α 90.0, β 90.0, γ 90.0
Cu 8b 0.086 0.576 0.332
S 4a 0.418 0.582 0.750
Cu has 3 S at 2.25–2.30 Å.

VASP's OSZICAR for Cu2S at 5 GPa, and the stress from its OUTCAR, to which the script adds a correction for the finite basis (the Pulay stress):
       N       E                     dE             d eps       ncg     rms          rms(c)
DAV:   1    -0.118774499689E+03   -0.11877E+03   -0.64112E+00  4096   0.238E+01    0.103E+01
DAV:   2    -0.118241216525E+03    0.53328E+00   -0.78541E+00  3252   0.386E+01    0.636E+00
DAV:   3    -0.117997858956E+03    0.24336E+00   -0.12872E+00  3180   0.164E+01    0.103E+00
DAV:   4    -0.118007583896E+03   -0.97249E-02   -0.69133E-02  4384   0.132E+00    0.664E-01
DAV:   5    -0.118008275314E+03   -0.69142E-03   -0.13002E-02  4086   0.133E+00    0.423E-01
DAV:   6    -0.118007434031E+03    0.84128E-03   -0.51784E-03  3360   0.104E+00    0.641E-02
DAV:   7    -0.118007468003E+03   -0.33972E-04   -0.49780E-04  4982   0.148E-01    0.203E-02
DAV:   8    -0.118007474264E+03   -0.62609E-05   -0.17915E-05  3044   0.219E-02    0.242E-02
DAV:   9    -0.118007471326E+03    0.29379E-05   -0.78888E-06  2166   0.347E-02
   1 F= -.11800747E+03 E0= -.11800747E+03  d E =-.344711E-19
  in kB      39.86430    39.86430    41.96945     0.00000     0.00000     0.00000
  external pressure =       40.57 kB  Pullay stress =        0.00 kB

SnO2 at 5 GPa, as DFT relaxed it:
P42/mnm; a 4.704, b 4.704, c 3.187, α 90.0, β 90.0, γ 90.0
Sn 2a 0.500 0.500 0.500
O 4f 0.195 0.805 0.500
Sn has 6 O at 2.03–2.05 Å.

VASP's OSZICAR for SnO2 at 5 GPa, and the stress from its OUTCAR, to which the script adds a correction for the finite basis (the Pulay stress):
       N       E                     dE             d eps       ncg     rms          rms(c)
DAV:   1    -0.833150437667E+02   -0.83315E+02   -0.18291E+00  4016   0.264E+01    0.233E+00
DAV:   2    -0.833135453379E+02    0.14984E-02   -0.91301E-02  3632   0.935E+00    0.179E+00
DAV:   3    -0.833152913038E+02   -0.17460E-02   -0.10522E-02  3760   0.120E+00    0.605E-01
DAV:   4    -0.833155345331E+02   -0.24323E-03   -0.63924E-04  3808   0.806E-01    0.605E-02
DAV:   5    -0.833155628738E+02   -0.28341E-04   -0.11871E-04  3904   0.157E-01    0.180E-02
DAV:   6    -0.833155599901E+02    0.28838E-05   -0.34361E-06  3152   0.981E-02    0.557E-03
DAV:   7    -0.833155598618E+02    0.12829E-06   -0.97291E-07  2240   0.153E-02
   1 F= -.83315560E+02 E0= -.83315560E+02  d E =-.227211E-31
  in kB      47.33896    47.33896    47.30869    -0.00000     0.00000     0.00000
  external pressure =       47.33 kB  Pullay stress =        0.00 kB

NaInSnO4 at 5 GPa, as DFT relaxed it:
Pmc21; a 3.145, b 11.141, c 9.375, α 90.0, β 90.0, γ 90.0
Na 2a 0.000 0.602 0.748
Na 2b 0.500 0.900 0.263
In 2a 0.000 0.360 0.574
In 2a 0.000 0.852 0.581
Sn 2b 0.500 0.133 0.439
Sn 2b 0.500 0.640 0.416
O 2a 0.000 0.910 0.800
O 2b 0.500 0.578 0.211
O 2a 0.000 0.242 0.869
O 2b 0.500 0.279 0.114
O 2a 0.000 0.164 0.584
O 2b 0.500 0.314 0.421
O 2a 0.000 0.469 0.970
O 2b 0.500 0.038 0.010
Na has 8 O at 2.41–2.83 Å; In has 6 O at 2.10–2.25 Å; Sn has 6 O at 2.02–2.10 Å.

VASP's OSZICAR for NaInSnO4 at 5 GPa, and the stress from its OUTCAR, to which the script adds a correction for the finite basis (the Pulay stress):
       N       E                     dE             d eps       ncg     rms          rms(c)
DAV:   1    -0.346116377853E+03   -0.34612E+03   -0.57787E+00  9128   0.408E+01    0.564E+00
DAV:   2    -0.346140482234E+03   -0.24104E-01   -0.83206E-01  9712   0.151E+01    0.404E+00
DAV:   3    -0.346152350820E+03   -0.11869E-01   -0.18355E-01  9728   0.916E+00    0.178E+00
DAV:   4    -0.346154746275E+03   -0.23955E-02   -0.58597E-02  9168   0.385E+00    0.437E-01
DAV:   5    -0.346155130033E+03   -0.38376E-03   -0.75354E-03  9264   0.138E+00    0.297E-01
DAV:   6    -0.346155371338E+03   -0.24130E-03   -0.18157E-03  9544   0.709E-01    0.845E-02
DAV:   7    -0.346155343890E+03    0.27448E-04   -0.49328E-04  8520   0.570E-01    0.512E-02
DAV:   8    -0.346155358549E+03   -0.14658E-04   -0.18536E-04  7872   0.131E-01    0.419E-02
DAV:   9    -0.346155386116E+03   -0.27567E-04   -0.10040E-05  4320   0.795E-02    0.346E-02
DAV:  10    -0.346155390673E+03   -0.45571E-05   -0.59147E-06  4352   0.641E-02
   1 F= -.34615539E+03 E0= -.34615539E+03  d E =-.414250E-14
  in kB      45.37180    46.48211    46.64055     0.00000     0.00000     0.00000
  external pressure =       46.16 kB  Pullay stress =        0.00 kB

Li2SnO3 at 5 GPa, as DFT relaxed it:
C2/c; a 5.166, b 8.818, c 5.188, α 90.0, β 110.9, γ 90.0
Li 4e 0.500 0.243 0.250
Li 4e 0.500 0.920 0.250
Sn 4e 0.500 0.409 0.750
O 4d 0.250 0.250 0.500
O 8f 0.763 0.078 0.493
Li has 6 O at 2.04–2.22 Å; Sn has 6 O at 2.03–2.08 Å.

VASP's OSZICAR for Li2SnO3 at 5 GPa, and the stress from its OUTCAR, to which the script adds a correction for the finite basis (the Pulay stress):
       N       E                     dE             d eps       ncg     rms          rms(c)
DAV:   1    -0.124772892119E+03   -0.12477E+03   -0.27290E+00 11480   0.279E+01    0.296E+00
DAV:   2    -0.124775277336E+03   -0.23852E-02   -0.12983E-01 12072   0.907E+00    0.241E+00
DAV:   3    -0.124778016286E+03   -0.27389E-02   -0.92401E-03 11968   0.133E+00    0.887E-01
DAV:   4    -0.124779580843E+03   -0.15646E-02   -0.81886E-04 11512   0.513E-01    0.555E-02
DAV:   5    -0.124779611958E+03   -0.31116E-04   -0.11025E-04 11616   0.214E-01    0.263E-02
DAV:   6    -0.124779565024E+03    0.46934E-04   -0.20507E-05  8680   0.190E-01    0.762E-03
DAV:   7    -0.124779555733E+03    0.92908E-05   -0.83941E-06  6272   0.521E-02    0.368E-03
DAV:   8    -0.124779558246E+03   -0.25132E-05   -0.18539E-06  5616   0.471E-02
   1 F= -.12477956E+03 E0= -.12477956E+03  d E =-.153287E-39
  in kB      46.92856    45.85196    47.43336     0.00000    -0.00000     0.53735
  external pressure =       46.74 kB  Pullay stress =        0.00 kB

NaInS2 at 5 GPa, as DFT relaxed it:
R-3m; a 3.728, b 3.728, c 19.027, α 90.0, β 90.0, γ 120.0
Na 3b 0.333 0.667 0.167
In 3a 0.000 0.000 0.000
S 6c 0.000 0.000 0.257
Na has 6 S at 2.75 Å; In has 6 S at 2.60 Å.

VASP's OSZICAR for NaInS2 at 5 GPa, and the stress from its OUTCAR, to which the script adds a correction for the finite basis (the Pulay stress):
       N       E                     dE             d eps       ncg     rms          rms(c)
DAV:   1    -0.456116313037E+02   -0.45612E+02   -0.79017E-01 10872   0.138E+01    0.235E+00
DAV:   2    -0.455934633119E+02    0.18168E-01   -0.59546E-02 12856   0.604E+00    0.152E+00
DAV:   3    -0.455950901407E+02   -0.16268E-02   -0.25059E-02 12536   0.261E+00    0.770E-01
DAV:   4    -0.455949488936E+02    0.14125E-03   -0.37480E-03 13368   0.129E+00    0.117E-01
DAV:   5    -0.455949728436E+02   -0.23950E-04   -0.30327E-04 11384   0.570E-01    0.856E-02
DAV:   6    -0.455949533608E+02    0.19483E-04   -0.28331E-05 13424   0.680E-02    0.123E-02
DAV:   7    -0.455949715762E+02   -0.18215E-04   -0.23874E-06  8304   0.360E-02    0.108E-02
DAV:   8    -0.455949676764E+02    0.38999E-05   -0.36118E-07  6240   0.371E-02    0.918E-03
DAV:   9    -0.455949716493E+02   -0.39729E-05   -0.17292E-07  5680   0.175E-02    0.372E-03
DAV:  10    -0.455949710305E+02    0.61875E-06   -0.13235E-07  6080   0.131E-02
   1 F= -.45594971E+02 E0= -.45594971E+02  d E =-.771638E-35
  in kB      50.67112    50.67112    48.90454     0.00000    -0.00000     0.00000
  external pressure =       50.08 kB  Pullay stress =        0.00 kB
